# Thermodynamic integration for S3: Sr5Ge2Cl2

Its self-consistent runs, the preliminary ones and those for corrections included. Energies and band edges depend on the cutoff and k-points, and different programs and functionals share no zero
| Program | Functional | Cutoff (eV) | Cell | Å³/atom | k-points | Energy (eV) | Pressure (GPa) | Largest force (eV/Å) |
| --- | --- | --- | --- | --- | --- | --- | --- | --- |
| VASP | r2scan+rvv10 | 600 | Sr20Ge8Cl8 | 30.954 | 10 | −594.89349 | 0.042 | 0.0637 |
| VASP | r2scan+rvv10 | 600 | Sr40Ge16Cl16 | 35.290 | 5 | −1166.99010 | 0.170 | 3.2168 |
| VASP | r2scan+rvv10 | 600 | Sr40Ge16Cl16 | 35.200 | 4 | −1170.21847 | −0.352 | 3.1504 |
| VASP | r2scan+rvv10 | 600 | Sr40Ge16Cl16 | 40.021 | 3 | −1151.09959 | −0.376 | 2.3916 |
| VASP | r2scan+rvv10 | 600 | Sr40Ge16Cl16 | 31.620 | 5 | −1186.34448 | −0.078 | 1.2598 |
| VASP | r2scan+rvv10 | 600 | Sr40Ge16Cl16 | 45.755 | 5 | −1142.94130 | −1.701 | 2.1696 |
| VASP | r2scan+rvv10 | 600 | Sr40Ge16Cl16 | 41.443 | 4 | −1154.17444 | −0.965 | 3.4149 |
| VASP | r2scan+rvv10 | 600 | Sr40Ge16Cl16 | 35.890 | 3 | −1172.44492 | −1.391 | 3.0832 |
| VASP | r2scan+rvv10 | 600 | Sr40Ge16Cl16 | 33.260 | 5 | −1180.73075 | −0.589 | 1.6046 |
| VASP | r2scan+rvv10 | 600 | Sr40Ge16Cl16 | 43.692 | 5 | −1148.23300 | −1.198 | 2.8731 |
| VASP | r2scan+rvv10 | 600 | Sr40Ge16Cl16 | 33.570 | 4 | −1180.33356 | −0.767 | 1.6288 |
| VASP | r2scan+rvv10 | 600 | Sr40Ge16Cl16 | 32.776 | 3 | −1185.08636 | −0.653 | 1.4921 |
| VASP | r2scan+rvv10 | 600 | Sr40Ge16Cl16 | 32.401 | 5 | −1183.00483 | 0.006 | 1.7601 |
| VASP | r2scan+rvv10 | 600 | Sr40Ge16Cl16 | 44.544 | 5 | −1143.99404 | −0.542 | 2.8319 |
